# Thermal conductivity of the lattice: TiMn2Se4O2, polymorph S9

The nominal charges in TiMn2Se4O2 are Ti +4, Mn +4, Se -2 and O -2.

Thermal conductivity of the lattice of polymorph S9, from three-phonon and isotope scattering in the learned potential (phono3py, relaxation times, with the terms between branches)
| T (K) | Mean over directions (W/(m K)) | Share from coherence between branches |
| --- | --- | --- |
| 100 | 1.97 | 7% |
| 200 | 1.18 | 21% |
| 300 | 0.950 | 32% |
| 600 | 0.716 | 54% |
| 900 | 0.641 | 65% |

At 300 K, in W/(m K)
| Mean | Error bar | Along a | Along b | Along c | Mean with 30 nm grains |
| --- | --- | --- | --- | --- | --- |
| 0.95 | ±0.21 | 1.54 | 0.605 | 0.691 | 0.790 |

Sources of the error bar of S9, added in quadrature
| Source | Arithmetic | Change (W/(m K)) |
| --- | --- | --- |
| Mesh, carried on to an endless one | (0.950 − 0.847)/(∛(180/54) − 1) | 0.209 |
| Range of the constants | 0.854 − 0.847 | 0.007 |

Diffusivity κ/C and effusivity √(κC) of S9, from the mean conductivity and the harmonic heat capacity
| T (K) | κ (W/(m K)) | C (MJ/(m³ K)) | Diffusivity (mm²/s) | Effusivity (W √s/(m² K)) |
| --- | --- | --- | --- | --- |
| 100 | 1.97 | 1.20 | 1.64 | 1540 |
| 300 | 0.950 | 1.92 | 0.495 | 1350 |
| 600 | 0.716 | 2.10 | 0.342 | 1220 |

The modes of S9 at 300 K, with medians weighted by the heat carried as particles
| Median frequency (THz) | Speed (km/s) | Lifetime (ps) | Mean free path (nm) |
| --- | --- | --- | --- |
| 1.6 | 1.59 | 3.9 | 4.3 |

Anharmonicity of S9
| T (K) | Width ÷ frequency, capped at 100%, mean by heat capacity | Heat capacity in overdamped modes | Anharmonic share of the rms force |
| --- | --- | --- | --- |
| 100 | 1.0% | 0.0% | 20% |
| 300 | 3.2% | 0.0% | 28% |
| 600 | 6.4% | 0.0% | 37% |

Limits and warnings
The bar is the mean's alone, and covers the mesh and the range of the third-order constants, but those constants weren't tested against DFT for S9. It doesn't cover the harmonic supercell's size, four-phonon scattering, the shift of frequencies with temperature or defects, which may matter more.
In S9 a coarser mesh changes the value at 300 K by −11%, so it isn't converged to better than that.
The potential has no spins, so magnetic order, its heat capacity and its coupling to the lattice are left out.
For Mn in S9 45% of the rms force isn't harmonic at 600 K, so that element's motion is rough from there.
No separate long-range electric term is added to the phonons, so the splitting of longitudinal from transverse optical modes is missing at Γ and rough near it.
The values are for a perfect crystal, and assume that the phase survives at each temperature.

Wall time and hardware
The test of anharmonicity, the third-order constants and phono3py's three runs, in the learned potential, for S9 (36 atoms in the cell): 1,219 s on one H100 and 20 CPU cores, both shared with up to five other calculations.


The mesh misses the longest sound waves, which its part of the bar doesn't cover. In other structures that left the conductivity
  too low as a rule, most of all when cold. The Lorentzian lines also overstate the terms between branches, by up to 1% of the
  mean at 300 K in a rough test with damped oscillators, and by more when hot.